# Inelastic neutron scattering: Yb2Os3S8O24, polymorph S5

The nominal charges in Yb2Os3S8O24 are Yb +2, Os +4, S +4 and O -2.

Inelastic neutron scattering of polymorph S5: peaks of a powder's coherent one-phonon spectrum at 20 K, from the learned potential's phonons, averaged over Q from 2 to 10 1/Å
A peak is a bin, 1.31 meV wide, that stands over three combined standard errors above the dip between it and any higher one. The search starts after the first bin that lies wholly above 0.1 THz, and at most the ten highest are listed.
| Energy (meV) | THz | S (fm² per meV and atom) | Standard error of S over ten batches of directions |
| --- | --- | --- | --- |
| 5.9 | 1.42 | 0.1437 | ±0.0031 |
| 13.7 | 3.32 | 0.1031 | ±0.0012 |
| 16.3 | 3.95 | 0.1111 | ±0.0020 |
| 20.3 | 4.90 | 0.1022 | ±0.0013 |
| 26.8 | 6.48 | 0.0597 | ±0.0010 |
| 32.0 | 7.75 | 0.0561 | ±0.0008 |
| 36.0 | 8.70 | 0.0501 | ±0.0009 |
| 54.3 | 13.12 | 0.0342 | ±0.0003 |
| 62.1 | 15.02 | 0.0304 | ±0.0005 |
| 77.8 | 18.81 | 0.0306 | ±0.0002 |

Limits and warnings
The bars cover the sampling alone. Incoherent scattering, absorption, scattering by several phonons and the modes' widths are left out, as is which Q and E an instrument can reach.
No separate long-range electric term is added to the phonons, so the splitting of longitudinal from transverse optical modes is missing at Γ and rough near it.
The potential has no spins, and magnetic scattering is left out.

Wall time and hardware
The phonons, the pair distributions and the neutron spectra together, in the learned potential, for S5 (37 atoms in the cell): 76 s on one H100 and 20 CPU cores, both shared with up to five other calculations.
